# A swap for F2-1: Al3Co2Cu9B2P2Cl36

Its self-consistent runs, the preliminary ones and those for corrections included. Energies and band edges depend on the cutoff and k-points, and different programs and functionals share no zero. A gap that is reported also takes in k-points off these meshes
| Program | Functional | Cutoff (eV) | Cell | Å³/atom | k-points | Energy (eV) | Band edges on its mesh (eV) | Pressure (GPa) | Largest force (eV/Å) |
| --- | --- | --- | --- | --- | --- | --- | --- | --- | --- |
| Our DFT code | r2scan+rvv10 (spin) | 500 | Cu9Co2Al3B2P2Cl36 | 23.240 | 6 | −112420.24993 | 4.2571 5.1749 | 0.056 | 0.0735 |
| Our DFT code | r2scan+rvv10 (spin) | 500 | Cu9Co2Al3B2P2Cl36 | 23.272 | 14 | −112420.25229 | 4.2394 5.1447 | 0.001 | 0.0025 |
| Our DFT code | r2scan+rvv10 (spin) | 500 | Cu9Co2Al3B2P2Cl36 | 23.272 | 36 | −112420.25229 | 4.2394 5.1448 | 0.001 | 0.0025 |
| Our DFT code | r2scan+rvv10 (spin) | 500 | Cu9Co2Al3B2P2Cl36 | 23.272 | 19 | −112420.25228 | 4.2394 5.1447 | 0.001 | 0.0025 |
| Our DFT code | r2scan+rvv10 (spin) | 500 | Cu18Co4Al6B4P4Cl72 | 23.272 | 3 | −224840.44111 | 4.2442 5.1374 | −0.009 | 0.0208 |
| Our DFT code | r2scan+rvv10 (spin) | 500 | Cu18Co4Al6B4P4Cl72 | 23.272 | 3 | −224840.45180 | 4.3131 5.1066 | 0.024 | 0.0177 |
| Our DFT code | r2scan+rvv10 (spin) | 500 | Cu18Co4Al6B4P4Cl72 | 23.272 | 3 | −224840.45180 | 4.3130 5.1065 | 0.024 | 0.0177 |
| Our DFT code | r2scan+rvv10 (spin) | 500 | Cu18Co4Al6B4P4Cl72 | 23.272 | 3 | −224840.45071 | 4.3306 5.1047 | 0.025 | 0.0178 |
| Our DFT code | r2scan+rvv10 (spin) | 500 | Cu18Co4Al6B4P4Cl72 | 23.272 | 3 | −224840.42022 | 4.2348 5.1594 | −0.012 | 0.0184 |
| Our DFT code | r2scan+rvv10 (spin) | 500 | Cu9Co2Al3B2P2Cl36 | 23.272 | 19 | −112420.25231 | 4.2394 5.1447 | 0.001 | 0.0025 |
| Our DFT code | r2scan+rvv10 (spin) | 500 | Cu9Co2Al3B2P2Cl36 | 23.272 | 19 | −112420.25228 | 4.2394 5.1447 |  |  |
| Our DFT code | r2scan+rvv10 (spin) | 500 | Cu9Co2Al3B2P2Cl36 | 23.272 | 6 | −112420.25198 | 4.2396 5.1446 | 0.001 | 0.0024 |
| Our DFT code | r2scan+rvv10 (spin) | 500 | Cu18Co4Al6B4P4Cl72 | 23.272 | 10 | −224840.45231 | 4.3132 5.1065 | 0.024 | 0.0176 |
| Our DFT code | r2scan+rvv10 (spin) | 500 | Cu18Co4Al6B4P4Cl72 | 23.272 | 10 | −224840.44174 | 4.2440 5.1370 | −0.009 | 0.0207 |
| Our DFT code | r2scan+rvv10 (spin) | 500 | Cu18Co4Al6B4P4Cl72 | 23.272 | 10 | −224840.42085 | 4.2346 5.1593 | −0.012 | 0.0184 |
| Our DFT code | r2scan+rvv10 (spin) | 500 | Cu18Co4Al6B4P4Cl72 | 23.272 | 3 | −224840.50346 | 4.2411 5.1435 | 0.001 | 0.0125 |
